# Inelastic neutron scattering: Sr3V5F26, polymorph S10

The nominal charges in Sr3V5F26 are Sr +2, V +4 and F -1.

Inelastic neutron scattering of polymorph S10: peaks of a powder's coherent one-phonon spectrum at 20 K, from the learned potential's phonons, averaged over Q from 2 to 10 1/Å
A peak is a bin, 1.31 meV wide, that stands over three combined standard errors above the dip between it and any higher one. The search starts after the first bin that lies wholly above 0.1 THz, and at most the ten highest are listed.
| Energy (meV) | THz | S (fm² per meV and atom) | Standard error of S over ten batches of directions |
| --- | --- | --- | --- |
| 8.5 | 2.05 | 0.2069 | ±0.0043 |
| 13.7 | 3.32 | 0.1441 | ±0.0020 |
| 20.3 | 4.90 | 0.1002 | ±0.0022 |
| 28.1 | 6.80 | 0.0563 | ±0.0011 |
| 34.6 | 8.38 | 0.0705 | ±0.0012 |
| 38.6 | 9.33 | 0.0454 | ±0.0009 |
| 43.8 | 10.59 | 0.0313 | ±0.0006 |
| 59.5 | 14.38 | 0.0211 | ±0.0004 |
| 64.7 | 15.65 | 0.0138 | ±0.0004 |
| 81.7 | 19.76 | 0.0151 | ±0.0004 |

Limits and warnings
The bars cover the sampling alone. Incoherent scattering, absorption, scattering by several phonons and the modes' widths are left out, as is which Q and E an instrument can reach.
In S10 50% of the rms force at 600 K isn't harmonic, so its values at that temperature and above are rough.
For Sr in S10 46% of the rms force isn't harmonic at 300 K, so that element's motion is rough from there.
No separate long-range electric term is added to the phonons, so the splitting of longitudinal from transverse optical modes is missing at Γ and rough near it.
The potential has no spins, and magnetic scattering is left out.

Wall time and hardware
The phonons, the pair distributions and the neutron spectra together, in the learned potential, for S10 (34 atoms in the cell): 60 s on one H100 and 20 CPU cores, both shared with up to five other calculations.
